# The insertion of one atom for F1-1: KRbAgSn3F9

Its self-consistent runs, the preliminary ones and those for corrections included. Energies and band edges depend on the cutoff and k-points, and different programs and functionals share no zero
| Program | Functional | Cutoff (eV) | Cell | Å³/atom | k-points | Energy (eV) | Pressure (GPa) | Largest force (eV/Å) |
| --- | --- | --- | --- | --- | --- | --- | --- | --- |
| VASP | r2scan+rvv10 | 600 | Rb2K2Ag2Sn6F18H1 | 18.281 | 6 | −358.91070 | 0.543 | 0.5631 |
| VASP | r2scan+rvv10 (spin) | 600 | Rb2K2Ag2Sn6F18H1 | 18.281 | 6 | −358.91429 | 0.533 | 0.5571 |
| VASP | r2scan+rvv10 (spin) | 600 | Rb2K2Ag2Sn6F18H1 | 18.281 | 6 | −358.91429 | 0.536 | 0.5578 |
| VASP | r2scan+rvv10 | 600 | Rb2K2Ag2Sn6F18H1 | 18.144 | 6 | −359.36162 | −0.004 | 0.0389 |
| VASP | r2scan+rvv10 | 600 | Rb2K2Ag2Sn6F18H1 | 18.431 | 6 | −358.89188 | 0.381 | 1.0140 |
| VASP | r2scan+rvv10 (spin) | 600 | Rb2K2Ag2Sn6F18H1 | 18.431 | 6 | −358.92204 | 0.367 | 1.0471 |
| VASP | r2scan+rvv10 (spin) | 600 | Rb2K2Ag2Sn6F18H1 | 18.431 | 6 | −358.92204 | 0.367 | 1.0468 |
| VASP | r2scan+rvv10 | 600 | Rb2K2Ag2Sn6F18H1 | 17.632 | 6 | −359.56293 | −0.067 | 0.2645 |
| VASP | r2scan+rvv10 | 600 | Rb2K2Ag2Sn6F18H1 | 17.565 | 6 | −359.57197 | 0.029 | 0.0210 |
| VASP | r2scan+rvv10 | 600 | Rb2K2Ag2Sn6F18H1 | 17.562 | 6 | −359.57251 | −0.024 | 0.0168 |
| VASP | r2scan+rvv10 | 600 | Rb2K2Ag2Sn6F18H1 | 17.562 | 14 | −359.52165 | 0.040 | 0.0786 |
| VASP | r2scan+rvv10 | 600 | Rb2K2Ag2Sn6F18 | 18.244 | 6 | −357.45337 | −0.010 | 0.0144 |
| VASP | r2scan+rvv10 | 600 | Rb2K2Ag2Sn6F18 | 18.244 | 14 | −357.45172 | −0.032 | 0.0146 |
| VASP | r2scan+rvv10 | 600 | Rb2K2Ag2Sn6F18 | 18.288 | 6 | −357.45241 | 0.015 | 0.0320 |
| VASP | r2scan+rvv10 | 600 | Rb2K2Ag2Sn6F18 | 18.288 | 14 | −357.45102 | −0.077 | 0.0268 |
